# Phonons of SrI2 in DFT: SrCuHg3Au2I12

Calculated with VASP (r²SCAN+rVV10) and phonopy.

## The displacements

| Run | Atom | Displacement (Å) | Energy above the undisplaced cell (meV) | Restoring force over displacement (eV/Å²) | Electronic steps |
| --- | --- | --- | --- | --- | --- |
| 1 | Sr 1 | 0.0000 −0.0151 −0.0131 | 0.77 | 3.683 | 9 |
| 2 | Sr 1 | −0.0165 0.0000 0.0113 | 0.51 | 3.391 | 9 |
| 3 | I 17 | 0.0000 −0.0151 −0.0131 | 0.47 | 2.284 | 9 |
| 4 | I 17 | −0.0165 0.0000 0.0113 | 0.49 | 2.751 | 9 |
| 5 | I 21 | 0.0000 −0.0151 −0.0131 | 0.53 | 2.747 | 9 |
| 6 | I 21 | −0.0165 0.0000 0.0113 | 0.47 | 2.847 | 9 |
| 7 | Sr 1 | 0.0000 0.0151 0.0131 | 0.71 | 3.711 | 9 |
| 8 | Sr 1 | 0.0165 0.0000 −0.0113 | 0.86 | 3.478 | 9 |
| 9 | I 17 | 0.0000 0.0151 0.0131 | 0.46 | 2.388 | 9 |
| 10 | I 17 | 0.0165 0.0000 −0.0113 | 0.62 | 2.795 | 9 |
| 11 | I 21 | 0.0000 0.0151 0.0131 | 0.54 | 2.614 | 9 |
| 12 | I 21 | 0.0165 0.0000 −0.0113 | 0.64 | 2.725 | 9 |

## The run that the report quotes

```
DAV:   3    -0.118486686060E+04    0.13839E-01   -0.84962E-02   544   0.630E-01    0.162E+00
DAV:   4    -0.118486730296E+04   -0.44236E-03   -0.13327E-02   576   0.221E-01    0.962E-01
DAV:   5    -0.118486729205E+04    0.10901E-04   -0.74036E-04   584   0.517E-02    0.334E-01
DAV:   6    -0.118486728989E+04    0.21626E-05   -0.19285E-04   528   0.327E-02    0.145E-01
DAV:   7    -0.118486730283E+04   -0.12936E-04   -0.33898E-05   552   0.116E-02    0.372E-02
DAV:   8    -0.118486730747E+04   -0.46459E-05   -0.96536E-06   456   0.683E-03    0.100E-02
DAV:   9    -0.118486730784E+04   -0.36561E-06   -0.21734E-06   344   0.237E-03
   1 F= -.11848673E+04 E0= -.11848673E+04  d E =-.875381E-22
```

```
  FREE ENERGIE OF THE ION-ELECTRON SYSTEM (eV)
  ---------------------------------------------------
  free  energy   TOTEN  =     -1184.86730784 eV

  energy  without entropy=    -1184.86730784  energy(sigma->0) =    -1184.86730784
 POSITION                                       TOTAL-FORCE (eV/Angst)
 -----------------------------------------------------------------------------------
    -10.22648     -8.54844      5.33347        -0.004432     -0.056928     -0.044807
    -10.22648     -3.67011      5.32041        -0.007783      0.007479     -0.001228
    -10.22648     -8.56358     13.76870        -0.008065     -0.000348      0.003694
    -10.22648    -13.45705      5.32041        -0.008520      0.006917     -0.000606
     -8.28830     -6.11684      1.09626         0.009488     -0.002689      0.003736
     -8.28830    -11.01032      9.54455         0.006684     -0.002189      0.003143
     -8.28830     -6.11684      9.54455         0.012741      0.001943      0.009098
     -8.28830    -11.01032      1.09626         0.004136      0.002445      0.008518
     -4.05489     -8.56358      7.35203        -0.005482      0.000184     -0.003008
     -4.05489    -13.45705     -1.09626        -0.006847      0.000195     -0.003245
     -4.05489     -8.56358     -1.09626        -0.008625      0.000174     -0.003019
     -4.05489    -13.45705      7.35203        -0.008688     -0.000411     -0.002560
     -2.11671     -6.11684      3.12789         0.007565      0.000726     -0.002265
     -2.11671    -11.01032     -5.32041         0.013938     -0.000254     -0.002698
     -2.11671    -15.90379      3.12789         0.007418     -0.000651     -0.003133
     -2.11671    -11.01032      3.12789         0.007772      0.000100     -0.002994
     -7.48815     -8.56358      7.37280         0.000194      0.002136      0.004445
     -7.48815     -3.67011      7.37280        -0.004974     -0.001838     -0.000183
     -7.48815     -8.56358     -1.07549        -0.003349      0.000125     -0.000202
     -7.48815    -13.45705      7.37280        -0.003028      0.000228      0.001079
     -7.64618     -8.56358      3.21767        -0.013864      0.002876      0.004841
     -7.64618     -3.67011      3.21767        -0.006019      0.000195     -0.000318
     -7.64618     -8.56358     11.66596        -0.005579      0.000344     -0.002146
     -7.64618    -13.45705      3.21767        -0.004603     -0.002323     -0.002307
    -10.86860     -6.11684      7.44181        -0.003478      0.021389      0.019211
    -10.86860     -1.22337      7.44181         0.005492     -0.001078     -0.002837
    -10.86860    -15.90379      7.44181         0.005320     -0.000406     -0.000786
    -10.86860    -11.01032      7.44181         0.007112      0.004870     -0.000774
     -1.47459     -8.56358      1.00648        -0.005082      0.000236      0.000987
     -1.47459     -3.67011      1.00648        -0.005967     -0.000928      0.000035
     -1.47459    -18.35053      1.00648        -0.006410      0.000797      0.000692
     -1.47459    -13.45705      1.00648        -0.005571     -0.000149      0.001486
     -1.31656     -8.56358      5.29964        -0.003548     -0.000045     -0.000794
     -1.31656    -13.45705     -3.14865        -0.004690     -0.000921     -0.000164
     -1.31656     -8.56358     -3.14865        -0.003851      0.001533      0.001032
     -1.31656    -13.45705      5.29964        -0.002532     -0.000477     -0.000214
    -11.02663     -6.11684      3.14865         0.002744      0.003455      0.001532
    -11.02663    -11.01032     11.59695         0.003629     -0.000375      0.001119
    -11.02663     -6.11684     11.59695         0.003750     -0.000824     -0.000867
    -11.02663    -11.01032      3.14865         0.007696      0.013959      0.014997
     -4.69700     -6.11684      5.23063         0.005235     -0.000213      0.001613
     -4.69700    -11.01032     -3.21767         0.005343      0.000109      0.001315
     -4.69700    -15.90379      5.23063         0.005655      0.000215      0.000932
     -4.69700    -11.01032      5.23063         0.005760      0.000126      0.001500
     -4.85503     -6.11684      1.07549         0.003980      0.000296     -0.000908
     -4.85503    -11.01032      9.52379         0.002617      0.000509     -0.001174
     -4.85503    -15.90379      1.07549         0.002615     -0.000249     -0.000883
     -4.85503    -11.01032      1.07549         0.004103     -0.000264     -0.000883
 -----------------------------------------------------------------------------------
    total drift:                               -0.000021      0.000093      0.000061
```

## Frequencies at the wave vectors that the supercell holds, in THz

(−0.250, 0.500, 0.500): 1.03 1.03 1.14 1.14 1.24 1.24 1.35 1.35 1.63 1.63 1.87 1.87 2.06 2.06 2.11 2.11 2.35 2.35 2.37 2.37 2.48 2.48 2.53 2.53 3.12 3.12 3.20 3.20 3.49 3.49 3.50 3.50 3.84 3.84 3.90 3.90

(0.500, 0.000, 0.000): 1.28 1.28 1.32 1.32 1.36 1.36 1.37 1.37 1.75 1.75 1.84 1.84 1.87 1.87 2.00 2.00 2.10 2.10 2.22 2.22 2.37 2.37 2.80 2.80 3.04 3.04 3.19 3.19 3.41 3.41 3.46 3.46 3.96 3.96 4.08 4.08
